# A search for the first reaction for S2: Zr5Po4F12

Its self-consistent runs, the preliminary ones and those for corrections included. Energies and band edges depend on the cutoff and k-points, and different programs and functionals share no zero. More runs aren't shown, and the results use them
| Program | Functional | Cutoff (eV) | Cell | Å³/atom | k-points | Energy (eV) | Pressure (GPa) | Largest force (eV/Å) |
| --- | --- | --- | --- | --- | --- | --- | --- | --- |
| VASP | r2scan+rvv10 (spin) | 500 | Zr4F16 | 12.027 | 11 | −224.07133 |  | 0.0439 |
| VASP | r2scan+rvv10 | 600 | Zr4F16 | 11.858 | 6 | −224.08646 | −0.092 | 0.0165 |
| VASP | r2scan+rvv10 | 600 | Zr4F16 | 11.858 | 32 | −224.08628 | −0.094 | 0.0166 |
| VASP | r2scan+rvv10 (spin) | 500 | Na4Cl3 | 24.900 | 8 | −42.83400 |  | 0.1456 |
| VASP | r2scan+rvv10 (spin) | 600 | Na4Cl3 | 24.559 | 10 | −42.86605 | −0.041 | 0.0097 |
| VASP | r2scan+rvv10 | 600 | Na4Cl3 | 24.559 | 33 | −42.86296 | 0.029 | 0.0104 |
| VASP | r2scan+rvv10 (spin) | 500 | Na4Cl12 | 23.805 | 9 | −99.46628 |  | 0.0644 |
| VASP | r2scan+rvv10 | 600 | Na4Cl12 | 22.709 | 6 | −99.54727 | 0.018 | 0.0084 |
| VASP | r2scan+rvv10 | 600 | Na4Cl12 | 22.709 | 16 | −99.54665 | 0.100 | 0.0114 |
| VASP | r2scan+rvv10 (spin) | 500 | Na1Cl1 | 21.943 | 10 | −13.30872 |  | 0.0000 |
| VASP | r2scan+rvv10 | 600 | Na1Cl1 | 21.407 | 8 | −13.31157 | 0.001 | 0.0000 |
| VASP | r2scan+rvv10 | 600 | Na1Cl1 | 21.407 | 22 | −13.31333 | 0.087 | 0.0000 |
| VASP | r2scan+rvv10 (spin) | 500 | Na6Cl6 | 22.553 | 6 | −78.98477 |  | 0.0241 |
| VASP | r2scan+rvv10 | 600 | Na6Cl6 | 21.965 | 6 | −79.01155 | −0.010 | 0.0028 |
| VASP | r2scan+rvv10 | 600 | Na6Cl6 | 21.965 | 15 | −79.01200 | 0.091 | 0.0029 |
| VASP | r2scan+rvv10 (spin) | 500 | Na2Cl2 | 29.090 | 10 | −26.09289 |  | 0.0159 |
| VASP | r2scan+rvv10 | 600 | Na2Cl2 | 26.128 | 8 | −26.31276 | 0.032 | 0.0018 |
| VASP | r2scan+rvv10 | 600 | Na2Cl2 | 26.157 | 8 | −26.31260 | −0.001 | 0.0003 |
| VASP | r2scan+rvv10 | 600 | Na2Cl2 | 26.157 | 32 | −26.31268 | 0.099 | 0.0000 |
| VASP | r2scan+rvv10 (spin) | 500 | Na4Zr2Cl12 | 27.744 | 6 | −169.60560 |  | 0.0106 |
| VASP | r2scan+rvv10 | 600 | Na4Zr2Cl12 | 25.873 | 5 | −169.77777 | −0.005 | 0.0200 |
| VASP | r2scan+rvv10 | 600 | Na4Zr2Cl12 | 25.858 | 5 | −169.77754 | 0.009 | 0.0111 |
| VASP | r2scan+rvv10 | 600 | Na4Zr2Cl12 | 25.858 | 16 | −169.77880 | 0.089 | 0.0110 |
| VASP | r2scan+rvv10 (spin) | 500 | Na7Zr6F31 | 11.787 | 6 | −424.07828 |  | 0.2637 |
| VASP | r2scan+rvv10 | 600 | Na7Zr6F31 | 11.441 | 4 | −424.22144 | −0.006 | 0.0102 |
| VASP | r2scan+rvv10 | 600 | Na7Zr6F31 | 11.441 | 12 | −424.22036 | −0.006 | 0.0101 |
